# Phonons of F3-1 in DFT: Ti2Sn3S7O28

Calculated with VASP (r²SCAN+rVV10) and phonopy.

## The displacements

| Run | Atom | Displacement (Å) | Energy above the undisplaced cell (meV) | Restoring force over displacement (eV/Å²) | Electronic steps |
| --- | --- | --- | --- | --- | --- |
| 1 | O 1 | 0.0200 0.0000 0.0000 | 8.55 | 41.532 | 15 |
| 2 | O 1 | −0.0039 0.0196 −0.0000 | 4.08 | 21.026 | 15 |
| 3 | O 1 | −0.0031 −0.0056 0.0190 | 1.76 | 7.956 | 15 |
| 4 | O 3 | 0.0200 0.0000 0.0000 | 3.09 | 15.628 | 15 |
| 5 | O 3 | −0.0039 0.0196 −0.0000 | 1.98 | 10.281 | 15 |
| 6 | O 3 | −0.0031 −0.0056 0.0190 | 7.55 | 38.048 | 15 |
| 7 | O 5 | 0.0200 0.0000 0.0000 | 2.55 | 13.244 | 15 |
| 8 | O 5 | −0.0039 0.0196 −0.0000 | 9.04 | 44.157 | 15 |
| 9 | O 5 | −0.0031 −0.0056 0.0190 | 1.35 | 7.158 | 15 |
| 10 | O 7 | 0.0200 0.0000 0.0000 | 9.06 | 46.097 | 15 |
| 11 | O 7 | −0.0039 0.0196 −0.0000 | 2.22 | 11.033 | 15 |
| 12 | O 7 | −0.0031 −0.0056 0.0190 | 3.73 | 18.636 | 15 |
| 13 | O 9 | 0.0200 0.0000 0.0000 | 2.57 | 13.014 | 15 |
| 14 | O 9 | −0.0039 0.0196 −0.0000 | 7.29 | 35.548 | 15 |
| 15 | O 9 | −0.0031 −0.0056 0.0190 | 1.50 | 7.656 | 15 |
| 16 | O 11 | 0.0200 0.0000 0.0000 | 4.77 | 23.665 | 15 |
| 17 | O 11 | −0.0039 0.0196 −0.0000 | 4.51 | 22.586 | 15 |
| 18 | O 11 | −0.0031 −0.0056 0.0190 | 1.52 | 7.659 | 15 |
| 19 | O 13 | 0.0200 0.0000 0.0000 | 4.71 | 23.747 | 15 |
| 20 | O 13 | −0.0039 0.0196 −0.0000 | 4.13 | 20.801 | 15 |
| 21 | O 13 | −0.0031 −0.0056 0.0190 | 4.80 | 23.886 | 15 |
| 22 | O 15 | 0.0200 0.0000 0.0000 | 1.82 | 9.263 | 15 |
| 23 | O 15 | −0.0039 0.0196 −0.0000 | 10.84 | 55.830 | 15 |
| 24 | O 15 | −0.0031 −0.0056 0.0190 | 1.98 | 9.551 | 15 |
| 25 | O 17 | 0.0200 0.0000 0.0000 | 4.36 | 21.912 | 15 |
| 26 | O 17 | −0.0039 0.0196 −0.0000 | 2.45 | 12.080 | 15 |
| 27 | O 17 | −0.0031 −0.0056 0.0190 | 6.19 | 31.056 | 15 |
| 28 | O 19 | 0.0200 0.0000 0.0000 | 3.16 | 15.928 | 15 |
| 29 | O 19 | −0.0039 0.0196 −0.0000 | 5.23 | 26.512 | 15 |
| 30 | O 19 | −0.0031 −0.0056 0.0190 | 6.05 | 30.031 | 15 |
| 31 | O 21 | 0.0200 0.0000 0.0000 | 7.58 | 37.010 | 15 |
| 32 | O 21 | −0.0039 0.0196 −0.0000 | 2.54 | 12.763 | 15 |
| 33 | O 21 | −0.0031 −0.0056 0.0190 | 2.08 | 10.642 | 15 |
| 34 | O 23 | 0.0200 0.0000 0.0000 | 4.20 | 21.077 | 15 |
| 35 | O 23 | −0.0039 0.0196 −0.0000 | 10.49 | 51.308 | 15 |
| 36 | O 23 | −0.0031 −0.0056 0.0190 | 1.51 | 7.422 | 15 |
| 37 | O 25 | 0.0200 0.0000 0.0000 | 5.77 | 28.225 | 15 |
| 38 | O 25 | −0.0039 0.0196 −0.0000 | 6.17 | 31.284 | 15 |
| 39 | O 25 | −0.0031 −0.0056 0.0190 | 1.90 | 9.349 | 15 |
| 40 | O 27 | 0.0200 0.0000 0.0000 | 5.45 | 27.075 | 15 |
| 41 | O 27 | −0.0039 0.0196 −0.0000 | 7.09 | 35.813 | 15 |
| 42 | O 27 | −0.0031 −0.0056 0.0190 | 3.15 | 15.299 | 15 |
| 43 | O 29 | 0.0200 0.0000 0.0000 | 2.15 | 10.320 | 15 |
| 44 | O 29 | −0.0039 0.0196 −0.0000 | 6.41 | 31.392 | 15 |
| 45 | O 29 | −0.0031 −0.0056 0.0190 | 7.79 | 40.171 | 15 |
| 46 | O 31 | 0.0200 0.0000 0.0000 | 4.75 | 24.117 | 15 |
| 47 | O 31 | −0.0039 0.0196 −0.0000 | 2.64 | 13.271 | 15 |
| 48 | O 31 | −0.0031 −0.0056 0.0190 | 5.67 | 27.650 | 15 |
| 49 | O 33 | 0.0200 0.0000 0.0000 | 2.91 | 14.825 | 15 |
| 50 | O 33 | −0.0039 0.0196 −0.0000 | 3.23 | 15.742 | 15 |
| 51 | O 33 | −0.0031 −0.0056 0.0190 | 5.40 | 26.777 | 15 |
| 52 | O 35 | 0.0200 0.0000 0.0000 | 1.91 | 9.579 | 15 |
| 53 | O 35 | −0.0039 0.0196 −0.0000 | 2.01 | 10.500 | 15 |
| 54 | O 35 | −0.0031 −0.0056 0.0190 | 7.55 | 38.246 | 15 |
| 55 | O 37 | 0.0200 0.0000 0.0000 | 1.88 | 9.525 | 15 |
| 56 | O 37 | −0.0039 0.0196 −0.0000 | 4.37 | 21.636 | 15 |
| 57 | O 37 | −0.0031 −0.0056 0.0190 | 8.90 | 45.756 | 15 |
| 58 | O 39 | 0.0200 0.0000 0.0000 | 8.22 | 40.331 | 15 |
| 59 | O 39 | −0.0039 0.0196 −0.0000 | 3.29 | 16.735 | 15 |
| 60 | O 39 | −0.0031 −0.0056 0.0190 | 2.93 | 14.639 | 15 |
| 61 | O 41 | 0.0200 0.0000 0.0000 | 5.87 | 28.836 | 15 |
| 62 | O 41 | −0.0039 0.0196 −0.0000 | 3.08 | 15.275 | 15 |
| 63 | O 41 | −0.0031 −0.0056 0.0190 | 3.01 | 14.687 | 15 |
| 64 | O 43 | 0.0200 0.0000 0.0000 | 6.17 | 30.825 | 15 |
| 65 | O 43 | −0.0039 0.0196 −0.0000 | 4.85 | 24.283 | 15 |
| 66 | O 43 | −0.0031 −0.0056 0.0190 | 3.70 | 18.499 | 15 |
| 67 | O 45 | 0.0200 0.0000 0.0000 | 2.40 | 11.927 | 15 |
| 68 | O 45 | −0.0039 0.0196 −0.0000 | 2.30 | 11.348 | 15 |
| 69 | O 45 | −0.0031 −0.0056 0.0190 | 9.46 | 48.406 | 15 |
| 70 | O 47 | 0.0200 0.0000 0.0000 | 2.51 | 12.148 | 15 |
| 71 | O 47 | −0.0039 0.0196 −0.0000 | 5.94 | 29.309 | 15 |
| 72 | O 47 | −0.0031 −0.0056 0.0190 | 3.04 | 14.639 | 15 |
| 73 | O 49 | 0.0200 0.0000 0.0000 | 1.92 | 10.001 | 15 |
| 74 | O 49 | −0.0039 0.0196 −0.0000 | 1.98 | 9.613 | 15 |
| 75 | O 49 | −0.0031 −0.0056 0.0190 | 5.19 | 26.171 | 15 |
| 76 | O 51 | 0.0200 0.0000 0.0000 | 2.67 | 13.583 | 15 |
| 77 | O 51 | −0.0039 0.0196 −0.0000 | 1.18 | 5.791 | 15 |
| 78 | O 51 | −0.0031 −0.0056 0.0190 | 7.24 | 36.494 | 15 |
| 79 | O 53 | 0.0200 0.0000 0.0000 | 10.08 | 47.280 | 15 |
| 80 | O 53 | −0.0039 0.0196 −0.0000 | 1.14 | 5.756 | 15 |
| 81 | O 53 | −0.0031 −0.0056 0.0190 | 4.16 | 22.522 | 15 |
| 82 | O 55 | 0.0200 0.0000 0.0000 | 6.00 | 32.018 | 15 |
| 83 | O 55 | −0.0039 0.0196 −0.0000 | 6.57 | 31.253 | 15 |
| 84 | O 55 | −0.0031 −0.0056 0.0190 | 2.67 | 13.627 | 15 |
| 85 | S 57 | 0.0200 0.0000 0.0000 | 14.39 | 71.517 | 15 |
| 86 | S 57 | −0.0039 0.0196 −0.0000 | 16.91 | 85.088 | 15 |
| 87 | S 57 | −0.0031 −0.0056 0.0190 | 12.78 | 63.353 | 15 |
| 88 | S 59 | 0.0200 0.0000 0.0000 | 15.37 | 77.909 | 15 |
| 89 | S 59 | −0.0039 0.0196 −0.0000 | 15.89 | 79.466 | 15 |
| 90 | S 59 | −0.0031 −0.0056 0.0190 | 13.63 | 67.752 | 15 |
| 91 | S 61 | 0.0200 0.0000 0.0000 | 13.43 | 67.238 | 15 |
| 92 | S 61 | −0.0039 0.0196 −0.0000 | 15.56 | 77.971 | 15 |
| 93 | S 61 | −0.0031 −0.0056 0.0190 | 12.69 | 63.782 | 15 |
| 94 | S 63 | 0.0200 0.0000 0.0000 | 15.28 | 77.331 | 15 |
| 95 | S 63 | −0.0039 0.0196 −0.0000 | 14.24 | 71.613 | 15 |
| 96 | S 63 | −0.0031 −0.0056 0.0190 | 15.56 | 77.592 | 15 |
| 97 | S 65 | 0.0200 0.0000 0.0000 | 13.78 | 69.187 | 15 |
| 98 | S 65 | −0.0039 0.0196 −0.0000 | 17.69 | 89.352 | 15 |
| 99 | S 65 | −0.0031 −0.0056 0.0190 | 14.47 | 71.766 | 15 |
| 100 | S 67 | 0.0200 0.0000 0.0000 | 13.48 | 67.856 | 15 |
| 101 | S 67 | −0.0039 0.0196 −0.0000 | 17.43 | 86.348 | 15 |
| 102 | S 67 | −0.0031 −0.0056 0.0190 | 13.12 | 64.847 | 15 |
| 103 | S 69 | 0.0200 0.0000 0.0000 | 15.02 | 77.646 | 15 |
| 104 | S 69 | −0.0039 0.0196 −0.0000 | 7.83 | 39.639 | 15 |
| 105 | S 69 | −0.0031 −0.0056 0.0190 | 9.12 | 42.970 | 15 |
| 106 | Ti 71 | 0.0200 0.0000 0.0000 | 4.42 | 22.084 | 15 |
| 107 | Ti 71 | −0.0039 0.0196 −0.0000 | 4.20 | 21.034 | 15 |
| 108 | Ti 71 | −0.0031 −0.0056 0.0190 | 6.77 | 33.429 | 15 |
| 109 | Ti 73 | 0.0200 0.0000 0.0000 | 5.08 | 25.317 | 15 |
| 110 | Ti 73 | −0.0039 0.0196 −0.0000 | 4.07 | 20.592 | 15 |
| 111 | Ti 73 | −0.0031 −0.0056 0.0190 | 6.90 | 34.129 | 15 |
| 112 | Sn 75 | 0.0200 0.0000 0.0000 | 5.46 | 27.178 | 15 |
| 113 | Sn 75 | −0.0039 0.0196 −0.0000 | 4.49 | 22.689 | 15 |
| 114 | Sn 75 | −0.0031 −0.0056 0.0190 | 5.98 | 29.903 | 15 |
| 115 | Sn 77 | 0.0200 0.0000 0.0000 | 1.60 | 7.813 | 15 |
| 116 | Sn 77 | −0.0039 0.0196 −0.0000 | 1.52 | 7.663 | 15 |
| 117 | Sn 77 | −0.0031 −0.0056 0.0190 | 1.67 | 10.153 | 15 |
| 118 | Sn 79 | 0.0200 0.0000 0.0000 | 1.15 | 5.678 | 15 |
| 119 | Sn 79 | −0.0039 0.0196 −0.0000 | 1.37 | 7.342 | 15 |
| 120 | Sn 79 | −0.0031 −0.0056 0.0190 | 1.25 | 6.207 | 15 |
| 121 | O 1 | −0.0200 −0.0000 −0.0000 | 9.11 | 46.860 | 15 |
| 122 | O 1 | 0.0039 −0.0196 0.0000 | 4.26 | 20.702 | 15 |
| 123 | O 1 | 0.0031 0.0056 −0.0190 | 1.40 | 7.825 | 15 |
| 124 | O 3 | −0.0200 −0.0000 −0.0000 | 3.07 | 15.257 | 15 |
| 125 | O 3 | 0.0039 −0.0196 0.0000 | 2.12 | 10.277 | 15 |
| 126 | O 3 | 0.0031 0.0056 −0.0190 | 7.19 | 35.675 | 15 |
| 127 | O 5 | −0.0200 −0.0000 −0.0000 | 2.65 | 13.082 | 15 |
| 128 | O 5 | 0.0039 −0.0196 0.0000 | 9.53 | 48.775 | 15 |
| 129 | O 5 | 0.0031 0.0056 −0.0190 | 1.55 | 7.330 | 15 |
| 130 | O 7 | −0.0200 −0.0000 −0.0000 | 8.35 | 41.020 | 15 |
| 131 | O 7 | 0.0039 −0.0196 0.0000 | 2.22 | 11.178 | 15 |
| 132 | O 7 | 0.0031 0.0056 −0.0190 | 3.84 | 19.232 | 15 |
| 133 | O 9 | −0.0200 −0.0000 −0.0000 | 2.59 | 12.806 | 15 |
| 134 | O 9 | 0.0039 −0.0196 0.0000 | 7.57 | 38.801 | 15 |
| 135 | O 9 | 0.0031 0.0056 −0.0190 | 1.53 | 7.554 | 15 |
| 136 | O 11 | −0.0200 −0.0000 −0.0000 | 4.57 | 23.038 | 15 |
| 137 | O 11 | 0.0039 −0.0196 0.0000 | 4.27 | 21.326 | 15 |
| 138 | O 11 | 0.0031 0.0056 −0.0190 | 1.57 | 7.816 | 15 |
| 139 | O 13 | −0.0200 −0.0000 −0.0000 | 4.77 | 23.685 | 15 |
| 140 | O 13 | 0.0039 −0.0196 0.0000 | 3.99 | 19.800 | 15 |
| 141 | O 13 | 0.0031 0.0056 −0.0190 | 4.88 | 24.536 | 15 |
| 142 | O 15 | −0.0200 −0.0000 −0.0000 | 1.88 | 9.327 | 15 |
| 143 | O 15 | 0.0039 −0.0196 0.0000 | 10.22 | 49.562 | 15 |
| 144 | O 15 | 0.0031 0.0056 −0.0190 | 1.80 | 9.356 | 15 |
| 145 | O 17 | −0.0200 −0.0000 −0.0000 | 4.37 | 21.731 | 15 |
| 146 | O 17 | 0.0039 −0.0196 0.0000 | 2.39 | 12.119 | 15 |
| 147 | O 17 | 0.0031 0.0056 −0.0190 | 5.67 | 28.292 | 15 |
| 148 | O 19 | −0.0200 −0.0000 −0.0000 | 3.14 | 15.611 | 15 |
| 149 | O 19 | 0.0039 −0.0196 0.0000 | 5.05 | 24.842 | 15 |
| 150 | O 19 | 0.0031 0.0056 −0.0190 | 6.33 | 31.874 | 15 |
| 151 | O 21 | −0.0200 −0.0000 −0.0000 | 8.00 | 40.971 | 15 |
| 152 | O 21 | 0.0039 −0.0196 0.0000 | 2.55 | 12.716 | 15 |
| 153 | O 21 | 0.0031 0.0056 −0.0190 | 2.16 | 10.585 | 15 |
| 154 | O 23 | −0.0200 −0.0000 −0.0000 | 4.12 | 20.593 | 15 |
| 155 | O 23 | 0.0039 −0.0196 0.0000 | 11.40 | 58.217 | 15 |
| 156 | O 23 | 0.0031 0.0056 −0.0190 | 1.52 | 7.680 | 15 |
| 157 | O 25 | −0.0200 −0.0000 −0.0000 | 5.92 | 30.280 | 15 |
| 158 | O 25 | 0.0039 −0.0196 0.0000 | 5.93 | 29.226 | 15 |
| 159 | O 25 | 0.0031 0.0056 −0.0190 | 1.86 | 9.467 | 15 |
| 160 | O 27 | −0.0200 −0.0000 −0.0000 | 5.48 | 27.596 | 15 |
| 161 | O 27 | 0.0039 −0.0196 0.0000 | 6.71 | 33.230 | 15 |
| 162 | O 27 | 0.0031 0.0056 −0.0190 | 3.04 | 15.670 | 15 |
| 163 | O 29 | −0.0200 −0.0000 −0.0000 | 1.95 | 10.255 | 15 |
| 164 | O 29 | 0.0039 −0.0196 0.0000 | 6.63 | 33.863 | 15 |
| 165 | O 29 | 0.0031 0.0056 −0.0190 | 7.56 | 36.620 | 15 |
| 166 | O 31 | −0.0200 −0.0000 −0.0000 | 4.65 | 22.872 | 15 |
| 167 | O 31 | 0.0039 −0.0196 0.0000 | 2.69 | 13.435 | 15 |
| 168 | O 31 | 0.0031 0.0056 −0.0190 | 5.90 | 30.216 | 15 |
| 169 | O 33 | −0.0200 −0.0000 −0.0000 | 2.99 | 14.686 | 15 |
| 170 | O 33 | 0.0039 −0.0196 0.0000 | 3.08 | 15.815 | 15 |
| 171 | O 33 | 0.0031 0.0056 −0.0190 | 5.77 | 29.075 | 15 |
| 172 | O 35 | −0.0200 −0.0000 −0.0000 | 1.89 | 9.490 | 15 |
| 173 | O 35 | 0.0039 −0.0196 0.0000 | 2.20 | 10.528 | 15 |
| 174 | O 35 | 0.0031 0.0056 −0.0190 | 6.94 | 34.276 | 15 |
| 175 | O 37 | −0.0200 −0.0000 −0.0000 | 1.89 | 9.397 | 15 |
| 176 | O 37 | 0.0039 −0.0196 0.0000 | 4.23 | 21.360 | 15 |
| 177 | O 37 | 0.0031 0.0056 −0.0190 | 8.34 | 40.537 | 15 |
| 178 | O 39 | −0.0200 −0.0000 −0.0000 | 8.94 | 45.567 | 15 |
| 179 | O 39 | 0.0039 −0.0196 0.0000 | 3.36 | 16.540 | 15 |
| 180 | O 39 | 0.0031 0.0056 −0.0190 | 2.99 | 14.964 | 15 |
| 181 | O 41 | −0.0200 −0.0000 −0.0000 | 6.16 | 31.335 | 15 |
| 182 | O 41 | 0.0039 −0.0196 0.0000 | 3.13 | 15.759 | 15 |
| 183 | O 41 | 0.0031 0.0056 −0.0190 | 2.88 | 14.782 | 15 |
| 184 | O 43 | −0.0200 −0.0000 −0.0000 | 5.96 | 29.838 | 15 |
| 185 | O 43 | 0.0039 −0.0196 0.0000 | 4.93 | 24.639 | 15 |
| 186 | O 43 | 0.0031 0.0056 −0.0190 | 3.84 | 19.243 | 15 |
| 187 | O 45 | −0.0200 −0.0000 −0.0000 | 2.34 | 11.763 | 15 |
| 188 | O 45 | 0.0039 −0.0196 0.0000 | 2.26 | 11.462 | 15 |
| 189 | O 45 | 0.0031 0.0056 −0.0190 | 9.02 | 44.025 | 15 |
| 190 | O 47 | −0.0200 −0.0000 −0.0000 | 2.32 | 11.981 | 15 |
| 191 | O 47 | 0.0039 −0.0196 0.0000 | 6.21 | 31.471 | 15 |
| 192 | O 47 | 0.0031 0.0056 −0.0190 | 2.81 | 14.583 | 15 |
| 193 | O 49 | −0.0200 −0.0000 −0.0000 | 2.07 | 9.908 | 15 |
| 194 | O 49 | 0.0039 −0.0196 0.0000 | 1.94 | 9.972 | 15 |
| 195 | O 49 | 0.0031 0.0056 −0.0190 | 4.96 | 24.616 | 15 |
| 196 | O 51 | −0.0200 −0.0000 −0.0000 | 2.66 | 13.070 | 15 |
| 197 | O 51 | 0.0039 −0.0196 0.0000 | 1.13 | 5.766 | 15 |
| 198 | O 51 | 0.0031 0.0056 −0.0190 | 7.02 | 34.858 | 15 |
| 199 | O 53 | −0.0200 −0.0000 −0.0000 | 9.88 | 52.609 | 15 |
| 200 | O 53 | 0.0039 −0.0196 0.0000 | 1.23 | 6.110 | 15 |
| 201 | O 53 | 0.0031 0.0056 −0.0190 | 4.71 | 21.787 | 15 |
| 202 | O 55 | −0.0200 −0.0000 −0.0000 | 6.39 | 29.975 | 15 |
| 203 | O 55 | 0.0039 −0.0196 0.0000 | 6.40 | 33.604 | 15 |
| 204 | O 55 | 0.0031 0.0056 −0.0190 | 2.80 | 13.694 | 15 |
| 205 | S 57 | −0.0200 −0.0000 −0.0000 | 15.06 | 75.804 | 15 |
| 206 | S 57 | 0.0039 −0.0196 0.0000 | 16.72 | 83.159 | 15 |
| 207 | S 57 | 0.0031 0.0056 −0.0190 | 13.16 | 66.394 | 15 |
| 208 | S 59 | −0.0200 −0.0000 −0.0000 | 14.89 | 73.492 | 15 |
| 209 | S 59 | 0.0039 −0.0196 0.0000 | 15.72 | 78.571 | 15 |
| 210 | S 59 | 0.0031 0.0056 −0.0190 | 13.77 | 69.309 | 15 |
| 211 | S 61 | −0.0200 −0.0000 −0.0000 | 13.38 | 66.785 | 15 |
| 212 | S 61 | 0.0039 −0.0196 0.0000 | 15.41 | 76.929 | 15 |
| 213 | S 61 | 0.0031 0.0056 −0.0190 | 12.90 | 64.236 | 15 |
| 214 | S 63 | −0.0200 −0.0000 −0.0000 | 14.73 | 72.806 | 15 |
| 215 | S 63 | 0.0039 −0.0196 0.0000 | 14.27 | 70.990 | 15 |
| 216 | S 63 | 0.0031 0.0056 −0.0190 | 15.59 | 78.137 | 15 |
| 217 | S 65 | −0.0200 −0.0000 −0.0000 | 13.63 | 67.836 | 15 |
| 218 | S 65 | 0.0039 −0.0196 0.0000 | 16.76 | 83.036 | 15 |
| 219 | S 65 | 0.0031 0.0056 −0.0190 | 14.92 | 75.233 | 15 |
| 220 | S 67 | −0.0200 −0.0000 −0.0000 | 13.06 | 64.925 | 15 |
| 221 | S 67 | 0.0039 −0.0196 0.0000 | 18.20 | 91.878 | 15 |
| 222 | S 67 | 0.0031 0.0056 −0.0190 | 13.83 | 69.968 | 15 |
| 223 | S 69 | −0.0200 −0.0000 −0.0000 | 15.33 | 74.169 | 15 |
| 224 | S 69 | 0.0039 −0.0196 0.0000 | 7.49 | 36.959 | 15 |
| 225 | S 69 | 0.0031 0.0056 −0.0190 | 8.28 | 43.994 | 15 |
| 226 | Ti 71 | −0.0200 −0.0000 −0.0000 | 4.44 | 22.202 | 15 |
| 227 | Ti 71 | 0.0039 −0.0196 0.0000 | 4.20 | 20.930 | 15 |
| 228 | Ti 71 | 0.0031 0.0056 −0.0190 | 6.89 | 34.921 | 15 |
| 229 | Ti 73 | −0.0200 −0.0000 −0.0000 | 5.17 | 25.934 | 15 |
| 230 | Ti 73 | 0.0039 −0.0196 0.0000 | 4.18 | 20.664 | 15 |
| 231 | Ti 73 | 0.0031 0.0056 −0.0190 | 7.21 | 36.386 | 15 |
| 232 | Sn 75 | −0.0200 −0.0000 −0.0000 | 5.19 | 26.422 | 15 |
| 233 | Sn 75 | 0.0039 −0.0196 0.0000 | 4.59 | 22.622 | 15 |
| 234 | Sn 75 | 0.0031 0.0056 −0.0190 | 5.77 | 28.816 | 15 |
| 235 | Sn 77 | −0.0200 −0.0000 −0.0000 | 1.39 | 7.089 | 15 |
| 236 | Sn 77 | 0.0039 −0.0196 0.0000 | 1.53 | 7.503 | 15 |
| 237 | Sn 77 | 0.0031 0.0056 −0.0190 | 2.33 | 9.701 | 15 |
| 238 | Sn 79 | −0.0200 −0.0000 −0.0000 | 1.10 | 5.448 | 15 |
| 239 | Sn 79 | 0.0039 −0.0196 0.0000 | 1.56 | 7.302 | 15 |
| 240 | Sn 79 | 0.0031 0.0056 −0.0190 | 1.35 | 6.784 | 15 |

## The run that the report quotes

```
DAV:   9    -0.775338161759E+03   -0.82603E-04   -0.15379E-03 11136   0.261E-01    0.212E-02
DAV:  10    -0.775338205431E+03   -0.43672E-04   -0.70166E-04 10560   0.180E-01    0.149E-02
DAV:  11    -0.775338240263E+03   -0.34833E-04   -0.29713E-04  9032   0.117E-01    0.934E-03
DAV:  12    -0.775338232083E+03    0.81803E-05   -0.13624E-04  8336   0.774E-02    0.665E-03
DAV:  13    -0.775338247063E+03   -0.14981E-04   -0.61036E-05  7240   0.514E-02    0.248E-03
DAV:  14    -0.775338249715E+03   -0.26510E-05   -0.27466E-05  6504   0.364E-02    0.257E-03
DAV:  15    -0.775338249064E+03    0.65008E-06   -0.12953E-05  6000   0.264E-02
   1 F= -.77533825E+03 E0= -.77533825E+03  d E =-.286064E-11
```

```
  FREE ENERGIE OF THE ION-ELECTRON SYSTEM (eV)
  ---------------------------------------------------
  free  energy   TOTEN  =      -775.33824906 eV

  energy  without entropy=     -775.33824906  energy(sigma->0) =     -775.33824906
 POSITION                                       TOTAL-FORCE (eV/Angst)
 -----------------------------------------------------------------------------------
     -0.37087     -0.67948     11.03224        -0.003725      0.003494     -0.010874
      4.55952     -0.67913     11.03479        -0.004537      0.005600     -0.007944
     -1.11652      4.52221      6.80156         0.003017      0.005744      0.027423
      3.81387      4.52256      6.80411         0.001248      0.002599      0.003131
      1.57368      7.94271      4.78543         0.006830      0.016062      0.008421
      6.50407      7.94306      4.78798         0.000827      0.008529      0.004715
     -0.28275      6.38730      4.98924         0.005798      0.013688      0.000874
      4.64764      6.38766      4.99179        -0.008553     -0.002405      0.000989
      0.05415      5.51295      8.68016         0.005051      0.001638      0.008083
      4.98454      5.51330      8.68271         0.002397     -0.000293      0.003436
      2.40106     -1.29094     10.19071        -0.000883     -0.002198     -0.001078
      7.33145     -1.29059     10.19326        -0.003336     -0.006810     -0.003155
      1.86883      5.35928      0.59133         0.006954      0.008524     -0.005891
      6.79922      5.35964      0.59388         0.000178      0.003091     -0.001751
      0.86912      1.37700      3.73818        -0.151722     -1.029273     -0.104439
      5.79951      1.37736      3.74073        -0.004072     -0.006814     -0.003620
      0.20523     -0.15575      6.37139         0.002727      0.002639     -0.014125
      5.13562     -0.15539      6.37394        -0.007125      0.002617     -0.015925
      0.25839     -1.68026      8.26060         0.001141      0.006446     -0.006462
      5.18878     -1.67991      8.26315         0.001190      0.003773     -0.004043
      2.48096      2.96566      4.55060         0.005318     -0.165088     -0.001583
      7.41135      2.96601      4.55315        -0.026800     -0.016919     -0.005847
      1.96500      7.76442      0.20687        -0.000310      0.006636     -0.000544
      6.89539      7.76478      0.20942        -0.003553      0.010595      0.001418
      0.72634      3.35765      7.80345         0.005235     -0.006198      0.005289
      5.65673      3.35800      7.80600        -0.003122     -0.000676     -0.001090
      1.94856      5.59864      5.08530         0.011595      0.003671     -0.002504
      6.87895      5.59899      5.08785        -0.025166      0.016318     -0.007006
     -1.64548      0.94072      9.79306        -0.005383     -0.002562     -0.000692
      3.28491      0.94107      9.79561        -0.005393     -0.003240      0.002300
     -1.40846      3.61953      8.98982        -0.002761     -0.004162      0.003609
      3.52193      3.61988      8.99237         0.000430     -0.000352     -0.001048
     -0.48155      3.71945      0.33978         0.001546     -0.008287     -0.016748
      4.44884      3.71981      0.34233         0.003770     -0.005292     -0.002213
      1.10176      6.47227      2.98174         0.001181      0.015818      0.002355
      6.03215      6.47263      2.98429        -0.003159      0.007632     -0.003562
      1.18961      3.47836      2.58487         0.025702     -0.276945      0.230998
      6.12000      3.47871      2.58742        -0.003911     -0.004393      0.000213
      2.29793     -0.91400      7.19787         0.001834      0.003553     -0.001664
      7.22832     -0.91364      7.20042         0.000168      0.003807     -0.004092
     -0.99208      6.60259      0.94244        -0.009056      0.004942     -0.010727
      3.93831      6.60295      0.94499         0.000705      0.000901     -0.004239
      0.18089      3.41217      4.81821         0.186048     -0.256743     -0.173770
      5.11128      3.41253      4.82076        -0.006786     -0.002311      0.000647
      1.18985      2.75308     10.39471         0.001768     -0.001335     -0.001147
      6.12024      2.75343     10.39726        -0.003036     -0.000272      0.001692
      0.92885      0.60638      8.54027        -0.004781     -0.004864     -0.010978
      5.85924      0.60673      8.54282        -0.005672     -0.005942     -0.010997
      2.91890      1.77155      7.14506         0.007986     -0.008554     -0.012002
      7.84929      1.77190      7.14761         0.002055     -0.007905     -0.005038
     -1.21451      4.81427      3.07087        -0.015843      0.013643     -0.006399
      3.71588      4.81462      3.07342         0.005270     -0.002588      0.008388
      1.01269     -0.12600      1.03192        -0.021468     -0.001386      0.021537
      5.94308     -0.12565      1.03447        -0.024697     -0.002657      0.013416
      3.67595      0.78715      1.15056         0.012221     -0.006571      0.003653
      8.60634      0.78750      1.15311         0.020369     -0.013277      0.011127
      1.07355      6.64304      4.47171        -0.010909     -0.036016     -0.008794
      6.00394      6.64339      4.47426         0.016274     -0.024169      0.005298
     -1.71558     -0.18990     10.72519        -0.000429      0.008625      0.016350
      3.21481     -0.18955     10.72774         0.001014      0.001539      0.003932
     -0.41155      4.28586      8.08727        -0.010264      0.003726     -0.024211
      4.51884      4.28622      8.08982        -0.000004     -0.001516     -0.000700
      0.92708     -0.55200      7.59985         0.005125     -0.001438      0.016898
      5.85747     -0.55165      7.60240        -0.001223      0.002831      0.013531
      2.68894      6.53329      0.08841        -0.006646     -0.015586      0.006398
      7.61933      6.53365      0.09096         0.012148     -0.014153      0.006739
      1.16168      2.75135      3.89450        -0.137464      1.847425      0.027274
      6.08816      2.77132      3.89705         0.019211      0.020542      0.010921
     -0.26182     -0.11143      1.69621         0.000049     -0.013632     -0.051735
      4.66857     -0.11108      1.69876         0.025276     -0.001184     -0.021339
      2.15739      2.18922      8.58082        -0.007848      0.011262      0.005129
      7.08778      2.18957      8.58337         0.006527      0.007445      0.001476
     -1.34266      4.62877      4.79907         0.110517     -0.064576     -0.032374
      3.58773      4.62913      4.80162        -0.018152      0.024926     -0.014466
      0.18999      5.10409      1.70758         0.017209     -0.057460      0.059982
      5.12038      5.10444      1.71013        -0.003761      0.001360      0.002313
      3.18428      0.35049      5.52701         0.025810     -0.021949      0.048287
      8.11467      0.35085      5.52956        -0.017940      0.004322      0.028802
      0.61306     -2.61813     10.27714         0.000557      0.000596      0.000175
      5.54345     -2.61778     10.27969        -0.000788      0.001433     -0.000401
 -----------------------------------------------------------------------------------
    total drift:                                0.015045      0.004893     -0.001262
```

## Frequencies at the wave vectors that the supercell holds, in THz

(0.500, 0.000, 0.000): 1.21 1.44 1.59 1.88 1.96 2.12 2.17 2.25 2.42 2.59 2.68 2.70 2.93 3.12 3.17 3.28 3.43 3.58 3.61 3.74 3.88 3.97 4.29 4.44 4.50 4.66 4.73 4.88 4.90 5.06 5.20 5.31 5.45 5.47 5.62 5.84 6.09 6.24 6.49 6.59 6.65 6.77 6.83 6.99 7.26 7.48 7.63 7.86 8.06 8.34 8.44 8.76 8.96 9.08 9.25 9.31 9.64 10.20 11.06 11.64 12.49 12.58 12.90 12.99 13.47 13.50 14.13 14.29 14.47 14.50 14.60 15.02 15.31 15.90 17.22 17.26 17.34 17.80 17.83 17.90 17.97 18.32 18.53 18.67 18.96 19.04 19.26 19.46 19.58 19.73 19.84 20.41 24.19 25.99 28.47 29.02 29.08 29.43 29.48 30.14 30.34 30.43 30.56 30.63 31.13 31.71 31.98 32.91 33.21 33.65 34.01 34.43 34.76 35.07 35.20 36.79 37.66 38.42 38.56 39.54

Further known sources of error: the phonons' missing dipole–dipole term.
